# Searches of neighbouring compositions: Y2Ti3Pb3H30

DFT here is VASP in r²SCAN+rVV10. “The potential” is a learned interatomic potential.

H2Pb, as DFT relaxed it:
P1; a 3.539, b 4.757, c 21.218, α 90.1, β 93.5, γ 90.0
H 0.948 0.453 0.014
H 0.433 0.059 0.082
H 0.529 0.054 0.925
H 0.852 0.466 0.162
H 0.384 0.990 0.252
H 0.090 0.529 0.893
H 0.947 0.551 0.188
H 0.068 0.487 0.860
H 0.378 0.022 0.217
H 0.074 0.559 0.030
H 0.623 0.968 0.951
H 0.561 0.953 0.098
Pb 0.472 0.001 0.595
Pb 0.943 0.501 0.516
Pb 0.409 0.001 0.426
Pb 0.532 0.001 0.756
Pb 0.883 0.500 0.355
Pb 0.006 0.502 0.685
H–H contacts of 0.74–0.75 Å.

The relaxation of H2Pb on the coarser k-mesh, printed by the script:
step   energy/eV  volume/Å³  force/(eV/Å)  pressure/GPa  cycles
   1  -373.38947    356.264        0.1751         0.373      11
   2  -373.38977    349.175        0.1782         0.549      10
   3  -373.42174    355.701        0.0537        -0.086      12
   4  -373.43328    354.675        0.0481        -0.177      11
   5  -373.43426     353.81        0.0445        -0.106      12
   6   -373.4366    354.847         0.025        -0.113      11
   7  -373.43726    356.564        0.0153         0.017      10
   8  -373.43319     362.54        0.0637        -0.139      13
   9  -373.43705    360.557        0.0318          -0.1      10
  10   -373.4511    368.383        0.2262        -0.194      11
  11  -373.45497      371.2         0.163         -0.13      11
  12  -373.45293    366.185        0.1464        -0.103      12
  13  -373.45839    368.981        0.0426        -0.092      10
  14  -373.45864    368.751         0.036        -0.028       9
  15   -373.4586    369.667        0.1035        -0.124      10
  16  -373.45898    369.281        0.0428        -0.036       9
  17  -373.45887    370.347        0.0293        -0.157      10
  18  -373.45901    369.839        0.0194        -0.138      10
  19  -373.42539    369.839        0.1604        -0.238      10
  20  -373.43678    362.491        0.1644        -0.101      10
  21  -373.45552    358.222        0.0833        -0.132      11
  22  -373.45515    359.032        0.0497        -0.169      12
  23  -373.46019     357.11        0.0132        -0.048      12
  24  -373.46056    358.509        0.0089        -0.069      10
  25  -373.45953    361.766        0.0127        -0.181      11
  26  -373.45254    358.509        0.1865        -0.046      11
  27  -373.45085    351.381        0.1828         0.146      10
  28  -373.46454    357.346        0.0896        -0.069      13
  29  -373.46717    357.467        0.0085        -0.065      10
  30  -373.46681    359.503        0.0103        -0.048      10
  31  -373.46284    368.233        0.0458        -0.245      11
  32  -373.46903    363.714        0.0279        -0.173      11
  33  -373.46376     371.77        0.0739        -0.233      13
  34  -373.47081    365.456        0.0143        -0.187      11
  35  -373.47203    367.671        0.0238        -0.184      10
  36  -373.47339    366.068         0.018        -0.206      10
  37  -373.47387    362.522        0.0081         -0.16      11
  38  -373.47529    362.215         0.014         -0.14      10
  39  -373.47682    361.885        0.0115        -0.124      10
  40   -373.4424    361.885        0.1456        -0.196      11
  41  -373.44263    354.689        0.1498        -0.028      10
  42   -373.4713    356.922        0.0675        -0.061      11
  43  -373.47329    356.514        0.0165        -0.053      10

VASP's OSZICAR for H2Pb, on the final 9×7×2 k-mesh:
       N       E                     dE             d eps       ncg     rms          rms(c)
DAV:   1    -0.373454548322E+03   -0.37345E+03   -0.11088E+00 11694   0.142E+01    0.480E-01
DAV:   2    -0.373471685554E+03   -0.17137E-01   -0.35458E-01 15540   0.121E+01    0.388E-01
DAV:   3    -0.373458310930E+03    0.13375E-01   -0.95211E-02 17601   0.506E+00    0.255E-01
DAV:   4    -0.373460761923E+03   -0.24510E-02   -0.19503E-02 14028   0.137E+00    0.121E-01
DAV:   5    -0.373461255527E+03   -0.49360E-03   -0.16221E-03 15288   0.396E-01    0.606E-02
DAV:   6    -0.373461419932E+03   -0.16441E-03   -0.38142E-04 13893   0.170E-01    0.103E-02
DAV:   7    -0.373461431413E+03   -0.11480E-04   -0.43707E-05 11652   0.104E-01    0.673E-03
DAV:   8    -0.373461436752E+03   -0.53393E-05   -0.49706E-06  7908   0.257E-02
   1 F= -.37346144E+03 E0= -.37345081E+03  d E =-.212629E-01

Y2Ti3H12, as DFT relaxed it:
Immm; a 4.684, b 5.993, c 9.705, α 90.0, β 90.0, γ 90.0
Y 4i 0.500 0.500 0.706
Ti 4h 0.500 0.222 0.000
Ti 2d 0.000 0.500 0.000
H 16o 0.267 0.818 0.629
H 4e 0.218 0.000 0.000
H 4j 0.000 0.500 0.648
Y has 12 H at 2.24–2.41 Å; Ti has 8 H at 1.86–1.98 Å; Ti–Ti contacts of 2.67–2.87 Å.

The relaxation of Y2Ti3H12 on the coarser k-mesh, printed by the script:
step   energy/eV  volume/Å³  force/(eV/Å)  pressure/GPa  cycles
   1  -135.68431    134.346         0.143         1.354      12
   2  -135.70568    136.393        0.0337        -0.152      11
   3  -135.70602    136.202        0.0098         -0.01      11

VASP's OSZICAR for Y2Ti3H12, on the final 8×7×7 k-mesh:
       N       E                     dE             d eps       ncg     rms          rms(c)
DAV:   1    -0.137509942417E+03   -0.13751E+03   -0.10672E+01 22648   0.323E+01    0.814E+00
DAV:   2    -0.138452384468E+03   -0.94244E+00   -0.12485E+01 22687   0.282E+01    0.149E+01
DAV:   3    -0.135680023265E+03    0.27724E+01   -0.25118E+01 24824   0.328E+01    0.346E+00
DAV:   4    -0.135727683649E+03   -0.47660E-01   -0.10998E+00 22840   0.529E+00    0.147E+00
DAV:   5    -0.135728602117E+03   -0.91847E-03   -0.54781E-02 23840   0.178E+00    0.108E+00
DAV:   6    -0.135713055029E+03    0.15547E-01   -0.33754E-02 26112   0.168E+00    0.450E-01
DAV:   7    -0.135712367477E+03    0.68755E-03   -0.78705E-03 22072   0.671E-01    0.198E-01
DAV:   8    -0.135712554292E+03   -0.18681E-03   -0.18323E-03 25664   0.375E-01    0.542E-02
DAV:   9    -0.135712597254E+03   -0.42962E-04   -0.15641E-04 23904   0.977E-02    0.150E-02
DAV:  10    -0.135712596969E+03    0.28517E-06   -0.20653E-05 16656   0.471E-02
   1 F= -.13571260E+03 E0= -.13570557E+03  d E =-.140541E-01

Y2TiH10, as DFT relaxed it:
P1; a 5.120, b 6.128, c 7.469, α 87.8, β 88.1, γ 88.5
Y 0.784 0.160 0.074
Y 0.810 0.362 0.566
Y 0.202 0.857 0.443
Y 0.237 0.646 0.931
Ti 0.305 0.167 0.763
Ti 0.691 0.657 0.215
H 0.372 0.874 0.718
H 0.562 0.650 0.447
H 0.003 0.150 0.338
H 0.022 0.340 0.841
H 0.645 0.119 0.801
H 0.987 0.670 0.670
H 0.354 0.234 0.998
H 0.109 0.996 0.917
H 0.950 0.602 0.371
H 0.587 0.937 0.281
H 0.967 0.837 0.168
H 0.480 0.429 0.763
H 0.343 0.670 0.210
H 0.037 0.067 0.639
H 0.629 0.815 0.007
H 0.578 0.495 0.050
H 0.216 0.357 0.590
H 0.945 0.496 0.104
H 0.481 0.123 0.552
H 0.647 0.375 0.294
Y has 10 or 11 H at 2.09–2.52 Å; Ti has 9 H at 1.74–1.86 Å.

The relaxation of Y2TiH10 on the coarser k-mesh, printed by the script:
step  energy/eV  volume/Å³  force/(eV/Å)  pressure/GPa  cycles
   1   -192.162    230.486        0.0601         0.963      11
   2  -192.1733    235.125        0.0742        -0.425      11
   3  -192.1794    234.005        0.0255        -0.065      10

VASP's OSZICAR for Y2TiH10, on the final 5×4×3 k-mesh:
       N       E                     dE             d eps       ncg     rms          rms(c)
DAV:   1    -0.192307817327E+03   -0.19231E+03   -0.25858E+00  7596   0.121E+01    0.232E+00
DAV:   2    -0.192238867822E+03    0.68950E-01   -0.58079E-01  8176   0.846E+00    0.170E+00
DAV:   3    -0.192191527979E+03    0.47340E-01   -0.13208E-01  8088   0.399E+00    0.593E-01
DAV:   4    -0.192188426961E+03    0.31010E-02   -0.31887E-02  7640   0.828E-01    0.623E-01
DAV:   5    -0.192188648476E+03   -0.22152E-03   -0.29618E-03  8024   0.321E-01    0.628E-01
DAV:   6    -0.192188714961E+03   -0.66485E-04   -0.29407E-04  8232   0.149E-01    0.905E-01
DAV:   7    -0.192188859966E+03   -0.14500E-03   -0.83173E-04  7024   0.166E-01    0.514E-01
DAV:   8    -0.192188806420E+03    0.53546E-04   -0.14770E-04  7800   0.129E-01    0.304E-01
DAV:   9    -0.192188791059E+03    0.15361E-04   -0.32393E-05  6360   0.298E-02    0.207E-01
DAV:  10    -0.192188776409E+03    0.14650E-04   -0.56257E-06  3552   0.303E-02    0.131E-01
DAV:  11    -0.192188773563E+03    0.28468E-05   -0.50213E-05  7176   0.351E-02
   1 F= -.19218877E+03 E0= -.19218877E+03  d E =-.280667E-29

H, as DFT relaxed it:
I4/mmm; a 3.259, b 3.259, c 4.377, α 90.0, β 90.0, γ 90.0
H 4e 0.000 0.000 0.915
H–H contacts of 0.74 Å.

The relaxation of H on the coarser k-mesh, printed by the script:
step  energy/eV  volume/Å³  force/(eV/Å)  pressure/GPa  cycles
   1   -6.82099     34.557         0.032         -0.14       6
   2   -6.82119      33.87        0.0397        -0.134       6
   3   -6.82227     30.466        0.0217        -0.165       7
   4   -6.82317     26.447        0.0474        -0.107       7
   5   -6.82291     23.083        0.0153        -0.062       7
   6   -6.82331     23.448         0.062         -0.21       7
   7    -6.8239     23.704        0.0618        -0.221       7
   8   -6.82457     23.998        0.0832        -0.002       7
   9   -6.82453     23.014        0.0887         0.046       7
  10   -6.82455     22.412        0.0557         0.019       7
  11   -6.82479     22.331        0.0731          0.05       7
  12    -6.8253       22.6         0.022        -0.061       7
  13   -6.82558     22.986        0.0353        -0.061       7
  14   -6.82573     23.313        0.0418        -0.207       7
  15   -6.82569     23.245        0.0017        -0.133       7

VASP's OSZICAR for H, on the final 13×13×14 k-mesh:
       N       E                     dE             d eps       ncg     rms          rms(c)
DAV:   1    -0.682544069480E+01   -0.68254E+01   -0.38290E-02 18104   0.843E-01    0.783E-02
DAV:   2    -0.682555793001E+01   -0.11724E-03   -0.34607E-04 23494   0.702E-02    0.542E-02
DAV:   3    -0.682563457617E+01   -0.76646E-04   -0.16135E-04 18746   0.566E-02    0.111E-02
DAV:   4    -0.682563141977E+01    0.31564E-05   -0.13523E-05 18722   0.160E-02    0.620E-03
DAV:   5    -0.682563336910E+01   -0.19493E-05   -0.34270E-06 20312   0.896E-03    0.998E-04
DAV:   6    -0.682563335260E+01    0.16502E-07   -0.69271E-08 20978   0.119E-03
   1 F= -.68256334E+01 E0= -.68256334E+01  d E =-.284633E-10

TiH2, as DFT relaxed it:
I4/mmm; a 3.187, b 3.187, c 4.167, α 90.0, β 90.0, γ 90.0
Ti 2a 0.000 0.000 0.000
H 4d 0.500 0.000 0.250
Ti has 8 H at 1.90 Å.

The relaxation of TiH2 on the coarser k-mesh, printed by the script:
step  energy/eV  volume/Å³  force/(eV/Å)  pressure/GPa  cycles
   1  -23.42497      21.57             0        -2.792       7
   2  -23.42082     20.906             0         1.291       8
   3  -23.42722     21.002             0         1.273       8
   4  -23.42872     21.159             0        -0.026       8

VASP's OSZICAR for TiH2, on the final 13×13×15 k-mesh:
       N       E                     dE             d eps       ncg     rms          rms(c)
DAV:   1    -0.234324382604E+02   -0.23432E+02   -0.23326E-01 41348   0.600E+00    0.445E-01
DAV:   2    -0.234315134297E+02    0.92483E-03   -0.40146E-03 43944   0.145E+00    0.192E-01
DAV:   3    -0.234318107659E+02   -0.29734E-03   -0.46030E-04 42288   0.194E-01    0.101E-01
DAV:   4    -0.234320189785E+02   -0.20821E-03   -0.21056E-04 42688   0.139E-01    0.143E-02
DAV:   5    -0.234320236631E+02   -0.46846E-05   -0.79517E-06 43096   0.446E-02    0.567E-03
DAV:   6    -0.234320244736E+02   -0.81057E-06   -0.42416E-07 24936   0.128E-02
   1 F= -.23432024E+02 E0= -.23429687E+02  d E =-.467545E-02

The lowest states of the two searches for Y2Ti3H12Pb3, in the potential:
group  atoms  Å³/atom  meV/atom
P1        20    11.26       0.0
P1        20    11.99       3.8
P1        20    11.34       3.8
Cm        20    11.31       3.9
Cm        20    11.31       3.9
P1        20    12.09       5.1
P1        40    11.25       5.6
P1        40    11.29       8.8
P1        40    12.01       9.5
P1        40    11.28      10.3
P1        40    11.30      13.2
P1        40    12.00      13.9

The lowest of them:
P1; a 6.146, b 6.299, c 7.216, α 79.7, β 66.0, γ 61.9
Y 0.912 0.681 0.515
Y 0.112 0.053 0.758
Ti 0.506 0.517 0.960
Ti 0.018 0.532 0.973
Ti 0.561 0.991 0.933
H 0.371 0.324 0.899
H 0.857 0.864 0.996
H 0.699 0.193 0.925
H 0.852 0.955 0.697
H 0.136 0.424 0.710
H 0.321 0.869 0.979
H 0.744 0.673 0.859
H 0.523 0.983 0.693
H 0.748 0.431 0.691
H 0.853 0.349 0.982
H 0.139 0.611 0.145
H 0.271 0.651 0.815
Pb 0.004 0.170 0.297
Pb 0.498 0.686 0.337
Pb 0.478 0.194 0.328
Y has 6 or 9 H at 2.11–2.52 Å; Ti has 7 or 8 H at 1.81–1.97 Å; Pb has 0 or 6 H at 2.66–3.17 Å; Ti–Ti contacts of 2.92–3.01 Å.
The Pb atoms gather in layers of their own. Such a cell may have separated into a metal and a compound, so its energy needn't be one phase's.

The lowest states of the two searches for Y2Ti3H24Pb3, in the potential:
group  atoms  Å³/atom  meV/atom
P1        64    11.71       0.0
P1        64    11.71       2.5
P1        64    11.85       3.8
P1        64    11.74       4.7
P1        64    11.64       7.2
P1        64    11.56       8.0
P1        64    12.79      48.0
P1        64    12.70      48.3
P1        64    12.38      48.6
P1        64    12.78      48.8
P1        64    12.45      48.8
P1        64    12.69      49.6

The lowest of them:
P1; a 5.803, b 5.829, c 25.461, α 90.5, β 92.8, γ 119.3
Y 0.742 0.673 0.600
Y 0.675 0.651 0.360
Y 0.025 0.332 0.400
Y 0.402 0.019 0.595
Ti 0.534 0.841 0.481
Ti 0.038 0.853 0.479
Ti 0.360 0.005 0.373
Ti 0.072 0.343 0.529
Ti 0.561 0.356 0.478
Ti 0.154 0.423 0.641
H 0.307 0.292 0.358
H 0.903 0.081 0.472
H 0.235 0.741 0.521
H 0.297 0.573 0.582
H 0.634 0.903 0.555
H 0.367 0.011 0.450
H 0.733 0.674 0.516
H 0.675 0.175 0.519
H 0.636 0.316 0.407
H 0.054 0.668 0.358
H 0.040 0.959 0.405
H 0.858 0.328 0.593
H 0.438 0.359 0.639
H 0.095 0.708 0.638
H 0.300 0.079 0.985
H 0.023 0.701 0.869
H 0.697 0.870 0.135
H 0.995 0.223 0.902
H 0.691 0.389 0.100
H 0.881 0.586 0.977
H 0.406 0.569 0.024
H 0.131 0.328 0.144
H 0.552 0.261 0.860
H 0.844 0.034 0.008
H 0.119 0.826 0.090
H 0.781 0.477 0.992
H 0.039 0.058 0.637
H 0.136 0.324 0.907
H 0.569 0.259 0.097
H 0.824 0.038 0.037
H 0.142 0.827 0.119
H 0.521 0.802 0.905
H 0.678 0.015 0.360
H 0.305 0.463 0.472
H 0.477 0.746 0.650
H 0.062 0.991 0.547
H 0.603 0.272 0.325
H 0.427 0.341 0.544
H 0.395 0.723 0.406
H 0.359 0.992 0.987
H 0.084 0.837 0.881
H 0.567 0.268 0.889
H 0.136 0.329 0.114
H 0.263 0.513 0.017
H 0.566 0.769 0.123
H 0.608 0.745 0.912
H 0.927 0.488 0.472
H 0.700 0.679 0.443
Pb 0.606 0.309 0.242
Pb 0.987 0.018 0.266
Pb 0.282 0.675 0.266
Pb 0.433 0.683 0.752
Pb 0.765 0.359 0.724
Pb 0.106 0.038 0.738
Y has 8 to 10 H at 2.07–2.45 Å; Ti has 6 to 9 H at 1.77–2.08 Å; Pb has 0 to 2 H at 2.13–3.13 Å; H–H contacts of 0.74 Å; Ti–Ti contacts of 2.86–3.03 Å.
The Pb atoms gather in layers of their own. Such a cell may have separated into a metal and a compound, so its energy needn't be one phase's.

The lowest states of the two searches for Y2Ti3H12, in the potential:
group   atoms  Å³/atom  meV/atom
Immm       17     7.90       0.0
Immm       17     7.90       0.0
Immm       17     8.21       3.3
Immm       17     8.22       3.3
P1         34     7.94       8.7
Pm         34     7.94       9.2
I4/mmm     17     7.66       9.8
Cm         34     8.00      10.4
Cm         34     8.00      10.4
Cm         34     7.98      11.4
Cm         34     7.98      11.7
Cm         34     7.98      11.7

The lowest of them:
Immm; a 4.672, b 5.995, c 9.593, α 90.0, β 90.0, γ 90.0
Y 4i 0.500 0.500 0.705
Ti 4h 0.500 0.222 0.000
Ti 2d 0.000 0.500 0.000
H 16o 0.268 0.817 0.630
H 4e 0.217 0.000 0.000
H 4j 0.000 0.500 0.652
Y has 12 H at 2.21–2.39 Å; Ti has 8 H at 1.86–1.98 Å; Ti–Ti contacts of 2.66–2.87 Å.

The lowest states of the two searches for Y2Ti3H18, in the potential:
group  atoms  Å³/atom  meV/atom
Cm        23     7.59       0.0
Cm        23     7.59       0.0
P1        46     7.57       1.0
P1        46     7.53       3.4
P1        23     7.54       4.0
P1        23     7.54       4.0
C2221     46     7.50       5.7
C2221     46     7.51       5.7
Pc        46     7.51       6.4
P1        46     7.51       6.4
C2        23     7.50       6.7
P1        46     7.58       7.2

The lowest of them:
Cm; a 6.757, b 15.019, c 4.648, α 90.0, β 132.3, γ 90.0
Y 4b 0.305 0.669 0.253
Ti 4b 0.238 0.881 0.174
Ti 2a 0.325 0.000 0.736
H 4b 0.498 0.803 0.424
H 4b 0.071 0.935 0.717
H 4b 0.990 0.581 0.157
H 4b 0.387 0.638 0.827
H 2a 0.343 0.000 0.352
H 4b 0.168 0.791 0.860
H 4b 0.065 0.931 0.299
H 4b 0.970 0.598 0.699
H 4b 0.162 0.790 0.335
H 2a 0.676 0.000 0.071
Y has 12 H at 2.20–2.63 Å; Ti has 9 or 10 H at 1.75–1.93 Å; Ti–Ti contacts of 2.88 Å.

The lowest states of the two searches for YTiH5, in the potential:
group   atoms  Å³/atom  meV/atom
Pca21      56     8.56       0.0
Cc         56     8.54       1.4
C2/c       56     8.38      11.8
P21        56     8.21      12.1
Pmmn       14     8.45      15.9
Pmmn       14     8.45      15.9
C2         56     8.57      16.8
P4/nmm     14     7.79      24.3
P-1        28     8.35      34.1
Fmm2       56     8.21      34.2
P1         28     8.09      38.2
P1         28     8.38      38.7

The lowest of them:
Pca21; a 6.312, b 11.786, c 6.442, α 90.0, β 90.0, γ 90.0
Y 4a 0.057 0.238 0.250
Y 4a 0.073 0.929 0.250
Ti 4a 0.250 0.496 0.999
Ti 4a 0.019 0.659 0.249
H 4a 0.225 0.768 0.247
H 4a 0.092 0.922 0.907
H 4a 0.235 0.084 0.252
H 4a 0.766 0.418 0.249
H 4a 0.750 0.600 0.749
H 4a 0.994 0.404 0.009
H 4a 0.906 0.777 0.092
H 4a 0.091 0.223 0.908
H 4a 0.909 0.077 0.094
H 4a 0.995 0.404 0.488
Y has 10 or 11 H at 2.10–2.51 Å; Ti has 7 or 8 H at 1.80–1.97 Å; Ti–Ti contacts of 2.90–2.97 Å.

The lowest states of the two searches for YTiH7, in the potential:
group  atoms  Å³/atom  meV/atom
P1        27     7.43       0.0
P-1       18     8.33       6.6
P-1       18     8.33       6.6
Cm        18     8.05       6.9
Cm        18     8.05       6.9
Imm2      18     8.13       6.9
Cm        18     8.13       6.9
P1        18     8.82       7.8
P1        18     8.82       7.8
P-1       18     8.26       8.2
P-1       18     8.26       8.2
P-1       18     7.80      14.0

The lowest of them:
P1; a 5.944, b 6.229, c 6.245, α 60.2, β 89.1, γ 88.3
Y 0.598 0.070 0.830
Y 0.379 0.375 0.163
Y 0.362 0.704 0.498
Ti 0.874 0.562 0.849
Ti 0.867 0.595 0.347
Ti 0.877 0.090 0.333
H 0.405 0.361 0.832
H 0.558 0.670 0.210
H 0.171 0.064 0.436
H 0.702 0.490 0.633
H 0.396 0.032 0.143
H 0.411 0.341 0.522
H 0.566 0.688 0.833
H 0.882 0.766 0.004
H 0.162 0.584 0.273
H 0.211 0.060 0.766
H 0.745 0.238 0.018
H 0.212 0.001 0.906
H 0.167 0.653 0.839
H 0.888 0.243 0.527
H 0.053 0.292 0.062
H 0.037 0.496 0.630
H 0.034 0.869 0.265
H 0.880 0.895 0.664
H 0.584 0.069 0.452
H 0.711 0.864 0.310
H 0.774 0.419 0.186
Y has 11 or 13 H at 2.12–2.55 Å; Ti has 9 H at 1.80–1.98 Å; H–H contacts of 0.76 Å; Ti–Ti contacts of 2.99 Å.

The lowest states of the two searches for Y2TiH10, in the potential:
group  atoms  Å³/atom  meV/atom
P1        26     8.87       0.0
P1        26     8.86       0.0
Pc        26     9.22       0.7
Pc        26     9.22       0.7
P1        26     8.87       0.8
P1        52     9.10       3.1
Pc        52     9.05       3.6
P-1       26     8.15       3.6
P1        52     9.11       5.1
C2        26     7.71       5.3
P1        52     8.87       5.3
P1        26     9.05       7.3

The lowest of them:
P1; a 5.103, b 6.094, c 7.423, α 87.8, β 88.3, γ 88.5
Y 0.783 0.161 0.074
Y 0.809 0.362 0.566
Y 0.203 0.857 0.443
Y 0.235 0.647 0.931
Ti 0.304 0.167 0.763
Ti 0.692 0.657 0.215
H 0.377 0.874 0.718
H 0.564 0.651 0.448
H 0.002 0.152 0.338
H 0.021 0.340 0.841
H 0.646 0.120 0.799
H 0.986 0.670 0.670
H 0.355 0.229 0.001
H 0.105 0.995 0.915
H 0.953 0.598 0.370
H 0.588 0.938 0.282
H 0.970 0.837 0.167
H 0.479 0.431 0.763
H 0.343 0.666 0.211
H 0.035 0.066 0.641
H 0.625 0.818 0.008
H 0.584 0.498 0.044
H 0.216 0.359 0.590
H 0.948 0.495 0.108
H 0.477 0.125 0.550
H 0.641 0.375 0.294
Y has 10 or 11 H at 2.09–2.49 Å; Ti has 9 H at 1.74–1.86 Å.

The lowest states of the two searches for TiH6Pb, in the potential:
group  atoms  Å³/atom  meV/atom
P1        64    13.30       0.0
P1        64    13.00       0.8
P1        32    13.03       0.9
P1        32    13.13       1.0
P1        64    13.72       1.2
P1        64    13.74       1.6
P1        64    13.42       1.7
P1        64    13.20       2.6
P1        32    13.04       2.7
P1        32    13.02       3.5
P1        64    13.23       3.5
P1        64    13.02       3.6

The lowest of them:
P1; a 5.897, b 9.841, c 14.687, α 88.4, β 87.6, γ 88.9
Ti 0.578 0.954 0.708
Ti 0.819 0.710 0.782
Ti 0.063 0.953 0.702
Ti 0.317 0.719 0.788
Ti 0.076 0.462 0.748
Ti 0.330 0.220 0.713
Ti 0.569 0.453 0.795
Ti 0.827 0.200 0.764
H 0.360 0.606 0.219
H 0.355 0.590 0.269
H 0.697 0.848 0.210
H 0.698 0.784 0.238
H 0.843 0.532 0.824
H 0.084 0.647 0.718
H 0.569 0.828 0.804
H 0.332 0.835 0.682
H 0.901 0.523 0.237
H 0.147 0.912 0.313
H 0.186 0.849 0.290
H 0.846 0.522 0.192
H 0.822 0.833 0.678
H 0.056 0.827 0.797
H 0.569 0.623 0.731
H 0.283 0.533 0.827
H 0.541 0.935 0.572
H 0.796 0.743 0.461
H 0.840 0.776 0.417
H 0.666 0.958 0.573
H 0.609 0.501 0.555
H 0.305 0.744 0.457
H 0.325 0.722 0.504
H 0.134 0.949 0.564
H 0.071 0.205 0.300
H 0.168 0.194 0.331
H 0.080 0.511 0.424
H 0.094 0.445 0.400
H 0.328 0.046 0.662
H 0.622 0.147 0.676
H 0.533 0.264 0.802
H 0.797 0.380 0.714
H 0.572 0.069 0.391
H 0.565 0.349 0.330
H 0.562 0.358 0.380
H 0.544 0.001 0.375
H 0.370 0.409 0.701
H 0.101 0.284 0.789
H 0.044 0.148 0.674
H 0.818 0.011 0.771
H 0.080 0.452 0.613
H 0.294 0.282 0.581
H 0.396 0.231 0.575
H 0.027 0.525 0.620
H 0.005 0.965 0.567
H 0.869 0.219 0.470
H 0.855 0.217 0.521
H 0.624 0.508 0.505
Pb 0.181 0.043 0.082
Pb 0.655 0.181 0.130
Pb 0.087 0.748 0.979
Pb 0.590 0.646 0.967
Pb 0.841 0.323 0.950
Pb 0.330 0.377 0.009
Pb 0.718 0.001 0.954
Pb 0.242 0.043 0.873
Ti has 6 or 8 H at 1.83–2.05 Å; Pb has 0 to 6 H at 2.71–3.27 Å; H–H contacts of 0.74–0.79 Å; Ti–Ti contacts of 2.84–3.04 Å.
The Pb atoms gather in layers of their own. Such a cell may have separated into a metal and a compound, so its energy needn't be one phase's.

The lowest states of the two searches for YH3Pb, in the potential:
group  atoms  Å³/atom  meV/atom
P31m      30    14.41       0.0
R-3       60    14.40       0.0
R-3       30    14.38       0.3
C2/m      60    14.35       0.6
P-1       60    14.38       0.6
P1        60    14.41       0.9
Cm        30    14.32       1.1
P1        60    14.43       1.3
P1        60    14.45       1.3
Cm        30    14.47       2.8
Cm        30    14.51       2.9
P1        30    14.51       4.1

The lowest of them:
P31m; a 6.176, b 6.176, c 13.087, α 90.0, β 90.0, γ 120.0
Y 3c 0.329 0.329 0.076
Y 3c 0.000 0.329 0.829
H 2b 0.667 0.333 0.050
H 2b 0.667 0.333 0.800
H 3c 0.000 0.302 0.995
H 3c 0.356 0.356 0.909
H 3c 0.292 0.292 0.744
H 3c 0.000 0.357 0.158
H 1a 0.000 0.000 0.117
H 1a 0.000 0.000 0.868
Pb 3c 0.328 0.328 0.359
Pb 3c 0.000 0.340 0.550
Y has 9 or 10 H at 2.09–2.51 Å.

The lowest of them:
Pma2; a 6.075, b 8.706, c 5.843, α 90.0, β 90.0, γ 90.0
Y 2c 0.750 0.619 0.304
Y 2c 0.750 0.859 0.789
Ti 2c 0.250 0.744 0.500
Ti 2a 0.000 0.000 0.299
H 4d 0.955 0.812 0.477
H 2c 0.750 0.034 0.496
H 4d 0.594 0.398 0.342
H 2c 0.750 0.877 0.172
Pb 2c 0.750 0.185 0.988
Pb 2b 0.500 0.500 0.810
Y has 4 or 7 H at 2.11–2.38 Å; Ti has 5 or 6 H at 1.81–2.00 Å; Ti–Ti contacts of 2.94–3.04 Å; Ti–Pb contacts of 2.86 Å.

The lowest states of the two searches for TiH3, in the potential:
group  atoms  Å³/atom  meV/atom
P63/m      8     7.02       0.0
P63/m      8     7.02       0.0
I4/m      16     6.37      11.5
I4/m      16     6.37      11.5
P1        32     6.50      16.3
P-1       32     6.49      16.4
P1        32     6.49      19.6
P1        32     6.49      19.7
Pmmn      24     6.76      20.0
Imm2      12     6.76      20.2
P1        16     6.43      20.3
P1        32     6.48      20.7

The lowest of them:
P63/m; a 4.782, b 4.782, c 2.836, α 90.0, β 90.0, γ 120.0
Ti 2d 0.667 0.333 0.250
H 6h 0.612 0.700 0.250
Ti has 9 H at 1.90 Å; Ti–Ti contacts of 2.84 Å.

The lowest states of the two searches for H2Pb, in the potential:
group  atoms  Å³/atom  meV/atom
P1        18    19.79       0.0
P1        18    19.63       0.3
P1        18    19.23       0.7
P1        18    19.82       6.9
P1        18    19.89       7.1
P1        18    19.92       7.3
P1        24    19.85      15.4
P1        24    19.79      15.4
P1        24    19.74      15.5
P1        24    19.99      15.5
P1        24    19.92      15.5
P1         6    20.69      16.7

The lowest of them:
P1; a 3.446, b 4.814, c 21.512, α 89.7, β 86.7, γ 90.0
H 0.039 0.551 0.015
H 0.554 0.948 0.080
H 0.455 0.935 0.931
H 0.170 0.545 0.160
H 0.632 0.024 0.246
H 0.863 0.453 0.897
H 0.064 0.449 0.182
H 0.930 0.513 0.866
H 0.651 0.970 0.213
H 0.915 0.447 0.033
H 0.348 0.033 0.952
H 0.431 0.052 0.097
Pb 0.539 0.996 0.595
Pb 0.067 0.498 0.516
Pb 0.597 0.000 0.430
Pb 0.482 0.993 0.752
Pb 0.122 0.501 0.359
Pb 0.008 0.494 0.681
H–H contacts of 0.74 Å.
